# Powder patterns and thermal motion: PtPb3Cl10, polymorph S12

DFT here is VASP in r²SCAN+rVV10.

The nominal charges in PtPb3Cl10 are Pt +4, Pb +2 and Cl -1.

Conventional cell of polymorph S12 at 300 K, from DFT's static cell and the learned potential's expansion by zero-point and thermal motion together
| Space group | a (Å) | b | c | α (°) | β | γ |
| --- | --- | --- | --- | --- | --- | --- |
| P2_1 | 7.349 | 12.287 | 8.485 | 90.0 | 98.8 | 90.0 |

Its highest X-ray peaks from 2θ = 3.1° to 70°, simulated for a wavelength of 1.5406 Å and lines 0.12° wide, each given by the reflection that adds the most at its top, and how far the learned potential's own cell would shift that
| h k l | d (Å) | 2θ (°) | Peak's height (highest = 100) | Shift in 2θ (°) |
| --- | --- | --- | --- | --- |
| 1 1 −1 | 5.363 | 16.52 | 100 | 0.07 |
| 0 2 1 | 4.956 | 17.88 | 39 | 0.10 |
| 1 2 1 | 3.930 | 22.60 | 41 | 0.11 |
| 0 3 1 | 3.680 | 24.16 | 36 | 0.12 |
| 1 1 2 | 3.286 | 27.11 | 38 | 0.20 |
| 0 0 3 | 2.795 | 32.00 | 35 | 0.28 |

Mean square displacements in S12 at 300 K, in the learned potential (Å²)
| Cl | Pt | Pb |
| --- | --- | --- |
| 0.0265 | 0.0148 | 0.0315 |

Limits and warnings
Texture, absorption, anomalous scattering and diffuse scattering are left out.
In S12 58% of the rms force at 600 K isn't harmonic, so its values at that temperature and above are rough.
For Pb in S12 50% of the rms force isn't harmonic at 300 K, so that element's motion is rough from there.
No separate long-range electric term is added to the phonons, so the splitting of longitudinal from transverse optical modes is missing at Γ and rough near it.


The expansion behind the warm cell proved to hang on the size of the strains used to find it, so that cell and its lines' angles
  are rough.